# Excerpts of the DFT runs: MgTiH2N

Calculated with VASP (r²SCAN+rVV10).

The nominal charges in MgTiH2N are Mg +2, Ti +3, H -1 and N -3.

VASP, the last line of OSZICAR for every state that had DFT:
polymorph S1, state S1, 60 atoms: 1 F= -.47289861E+03 E0= -.47288521E+03  d E =-.267882E-01
    E0 / atoms = -472.88521 / 60 = -7.88142 eV
polymorph S1, state S2, 20 atoms: 1 F= -.15762481E+03 E0= -.15762051E+03  d E =-.859603E-02
    E0 / atoms = -157.62051 / 20 = -7.88103 eV
polymorph F2, state F2-1, 40 atoms: 1 F= -.31484968E+03 E0= -.31483598E+03  d E =-.273913E-01  mag=     0.0042
    E0 / atoms = -314.83598 / 40 = -7.87090 eV
polymorph S81, state S81, 40 atoms: 1 F= -.31482148E+03 E0= -.31481422E+03  d E =-.145268E-01
    E0 / atoms = -314.81422 / 40 = -7.87036 eV
polymorph S94, state S94, 40 atoms: 1 F= -.31473795E+03 E0= -.31473108E+03  d E =-.137454E-01
    E0 / atoms = -314.73108 / 40 = -7.86828 eV
polymorph S220, state S220, 20 atoms: 1 F= -.15715351E+03 E0= -.15714457E+03  d E =-.178721E-01
    E0 / atoms = -157.14457 / 20 = -7.85723 eV
polymorph S505, state S505, 20 atoms: 1 F= -.15684658E+03 E0= -.15683935E+03  d E =-.144575E-01
    E0 / atoms = -156.83935 / 20 = -7.84197 eV
polymorph S1, state F1-SQS, 30 atoms: 1 F= -.23319093E+03 E0= -.23317498E+03  d E =-.319104E-01  mag=     0.5221
    E0 / atoms = -233.17498 / 30 = -7.77250 eV

VASP's OSZICAR for state S1:
       N       E                     dE             d eps       ncg     rms          rms(c)
DAV:   1    -0.473509011241E+03   -0.47351E+03   -0.10346E+01 20610   0.189E+01    0.509E+00
DAV:   2    -0.473623301254E+03   -0.11429E+00   -0.72525E+00 22020   0.209E+01    0.627E+00
DAV:   3    -0.472909956785E+03    0.71334E+00   -0.47262E+00 21660   0.116E+01    0.152E+00
DAV:   4    -0.472900937034E+03    0.90198E-02   -0.30392E-01 22635   0.324E+00    0.766E-01
DAV:   5    -0.472902833698E+03   -0.18967E-02   -0.53553E-02 22875   0.189E+00    0.588E-01
DAV:   6    -0.472898273782E+03    0.45599E-02   -0.20501E-02 22905   0.117E+00    0.143E-01
DAV:   7    -0.472898609146E+03   -0.33536E-03   -0.40733E-03 22260   0.452E-01    0.997E-02
DAV:   8    -0.472898595940E+03    0.13206E-04   -0.76528E-04 22380   0.287E-01    0.579E-02
DAV:   9    -0.472898613579E+03   -0.17639E-04   -0.22754E-04 20520   0.117E-01    0.215E-02
DAV:  10    -0.472898607808E+03    0.57708E-05   -0.25228E-05 13290   0.598E-02
   1 F= -.47289861E+03 E0= -.47288521E+03  d E =-.267882E-01

VASP's OUTCAR for state S1, positions and forces, with the atoms in the order H H H H H H H H H H H H H H H H H H H H H H H H N N N N N N N N N N N N Mg Mg Mg Mg Mg Mg Mg Mg Mg Mg Mg Mg Ti Ti Ti Ti Ti Ti Ti Ti Ti Ti Ti Ti:
 POSITION                                       TOTAL-FORCE (eV/Angst)
 -----------------------------------------------------------------------------------
      3.70076      0.40996     14.63007        -0.000644      0.002954      0.000522
      5.21031     -0.43654     19.31530         0.000326      0.000540     -0.001150
      3.70116     -1.42837     15.75085         0.000020      0.002065      0.000351
      3.70108      0.33120     17.39587        -0.000139     -0.000591      0.000182
      5.20994     -0.40996      3.39995        -0.000644     -0.002954      0.000522
      3.70026      0.43578      8.08486        -0.000673      0.000059      0.000825
      5.21034      1.42837      4.52073         0.000020     -0.002065      0.000351
      5.21026     -0.33120      6.16576        -0.000139      0.000591      0.000182
      0.70316      0.44892     14.62876        -0.002218     -0.001673      0.002801
      2.19108     -0.43578     19.31498        -0.000673     -0.000059      0.000825
      0.57652     -1.24677     15.75120         0.003578     -0.001891     -0.000585
      0.77204      0.48849     17.39624         0.000798      0.000433      0.000077
      2.21234     -0.44892      3.39864        -0.002218      0.001673      0.002801
      0.68042      0.43617      7.96850        -0.000006      0.000078      0.007297
      2.08571      1.24677      4.52108         0.003578      0.001891     -0.000585
      2.28122     -0.48849      6.16613         0.000798     -0.000433      0.000077
      2.16835     -2.16686     14.62967         0.001555     -0.000379      0.002459
     -0.82876     -0.43617     19.19862        -0.000006     -0.000078      0.007297
      2.29518      1.36811     15.75072        -0.002246     -0.001713      0.000782
      2.10050     -2.12708     17.39636        -0.001039      0.000498     -0.000289
      3.67753      2.16686      3.39955         0.001555      0.000379      0.002459
      6.71949      0.43654      8.08518         0.000326     -0.000540     -0.001150
      3.80436     -1.36811      4.52060        -0.002246      0.001713      0.000782
      3.60968      2.12708      6.16625        -0.001039     -0.000498     -0.000289
      0.67304     -1.30379     21.55781         0.002035      0.006728     -0.006327
      5.21043     -0.43447     12.67661        -0.000992      0.000551     -0.015608
      3.70820     -1.31228     10.32748         0.000180      0.002364     -0.003389
      3.70092      0.43646      1.44692        -0.000678      0.000616     -0.021152
      2.19901      1.31228     21.55759         0.000180     -0.002364     -0.003389
      2.19174     -0.43646     12.67704        -0.000678     -0.000616     -0.021152
      5.21006      1.31723     10.32738         0.001291      0.000748     -0.002959
      0.67875      0.43634      1.45002         0.003630      0.001831     -0.013601
      3.70088     -1.31723     21.55750         0.001291     -0.000748     -0.002959
     -0.83043     -0.43634     12.68013         0.003630     -0.001831     -0.013601
      2.18222      1.30379     10.32769         0.002035     -0.006728     -0.006327
      6.71961      0.43447      1.44649        -0.000992     -0.000551     -0.015608
      5.21095     -0.43573     16.48166        -0.000413     -0.000210      0.003029
      3.70080      0.41429     20.28482         0.000485     -0.002378     -0.000840
      3.70039      0.43574      5.25167        -0.000457     -0.000260      0.003451
      5.20998     -0.41429      9.05470         0.000485      0.002378     -0.000840
      2.19121     -0.43574     16.48179        -0.000457      0.000260      0.003451
      0.69960      0.44611     20.28509         0.001520      0.002369     -0.002052
      0.68067      0.43587      5.79098         0.000009     -0.000270     -0.003145
      2.20879     -0.44611      9.05497         0.001520     -0.002369     -0.002052
     -0.82851     -0.43587     17.02109         0.000009      0.000270     -0.003145
      2.17237     -2.16901     20.28101        -0.001798      0.000152     -0.000284
      6.72013      0.43573      5.25154        -0.000413      0.000210      0.003029
      3.68155      2.16901      9.05090        -0.001798     -0.000152     -0.000284
      5.20933     -0.44144      0.27854         0.000565      0.003825      0.003704
      3.70120     -1.31375     13.88892         0.001111      0.014473      0.012765
      3.70015      0.44144     11.50866         0.000565     -0.003825      0.003704
      5.21038      1.31375      2.65880         0.001111     -0.014473      0.012765
      2.18482     -0.43286      0.26477         0.004705     -0.008587      0.000873
      0.67595     -1.30404     13.88911         0.008622     -0.007075      0.012546
      0.67564      0.43286     11.49489         0.004705      0.008587      0.000873
      2.18514      1.30404      2.65899         0.008622      0.007075      0.012546
      8.23416     -0.43325      0.27816        -0.007065      0.000111      0.002594
      2.19487      1.31017     13.88876        -0.012060     -0.005976      0.017123
      6.72498      0.43325     11.50828        -0.007065     -0.000111      0.002594
      3.70405     -1.31017      2.65864        -0.012060      0.005976      0.017123
 -----------------------------------------------------------------------------------
    total drift:                               -0.001331     -0.000000      0.001599
